# More states and competing phases in DFT: Yb4Pb3Se3N12

DFT here is VASP in r²SCAN+rVV10.

PbSe, as DFT relaxed it:
Fm-3m; a 6.144, b 6.144, c 6.144, α 90.0, β 90.0, γ 90.0
Pb 4a 0.000 0.000 0.000
Se 4b 0.500 0.000 0.000
Pb has 6 neighbours at 3.07 Å; Se has 6 neighbours at 3.07 Å.

The relaxation of PbSe on the coarser k-mesh, printed by the script:
step  energy/eV  volume/Å³  force/(eV/Å)  pressure/GPa  cycles
   1  -71.07667     59.159             0         -1.06       8
   2  -71.08076     57.984             0        -0.034      10

VASP's OSZICAR for PbSe, on the final 7×7×7 k-mesh:
       N       E                     dE             d eps       ncg     rms          rms(c)
DAV:   1    -0.710798711028E+02   -0.71080E+02   -0.42304E-01  1504   0.532E+00    0.436E-01
DAV:   2    -0.710736315744E+02    0.62395E-02   -0.21656E-02  1808   0.914E-01    0.180E-01
DAV:   3    -0.710734947506E+02    0.13682E-03   -0.42046E-03  1536   0.471E-01    0.648E-02
DAV:   4    -0.710736457747E+02   -0.15102E-03   -0.40241E-04  1792   0.187E-01    0.137E-02
DAV:   5    -0.710736442633E+02    0.15114E-05   -0.20902E-05  1536   0.721E-02    0.752E-03
DAV:   6    -0.710736442873E+02   -0.23964E-07   -0.44827E-06  1760   0.118E-02
   1 F= -.71073644E+02 E0= -.71073644E+02  d E =-.197473E-68

YbPbSe2, as DFT relaxed it:
P4/mmm; a 4.246, b 4.246, c 6.021, α 90.0, β 90.0, γ 90.0
Yb 1b 0.000 0.000 0.500
Pb 1c 0.500 0.500 0.000
Se 1a 0.000 0.000 0.000
Se 1d 0.500 0.500 0.500
Yb has 10 neighbours at 3.00–4.25 Å (uncounted ones from 4.25, among them Pb); Pb has 14 neighbours at 3.00–4.25 Å (uncounted ones from 4.25, among them Pb); Se has 6 neighbours at 3.00–3.01 Å.

The relaxation of YbPbSe2 on the coarser k-mesh, printed by the script:
step   energy/eV  volume/Å³  force/(eV/Å)  pressure/GPa  cycles
   1  -124.36141    109.446             0        -0.713      12
   2  -124.36032    107.271             0         0.345      30
   3  -124.36732    108.196             0         0.134      26
   4  -124.36879    108.692             0        -0.113      18
   5  -124.31677    108.692             0        -0.172      12
   6  -124.31148    106.533             0         1.235      32
   7   -124.3231    108.378             0         0.539      23
   8  -124.32424    109.002             0        -0.206      17
   9  -124.32451    108.775             0        -0.379      29
  10  -124.30909    106.572             0         1.245      32
  11  -124.32446    108.503             0        -0.013      24
  12  -124.32455    108.544             0         -0.08      22

VASP's OSZICAR for YbPbSe2, on the final 6×6×4 k-mesh:
       N       E                     dE             d eps       ncg     rms          rms(c)
DAV:   1    -0.124464632969E+03   -0.12446E+03   -0.20430E+00  3504   0.175E+01    0.118E+01
DAV:   2    -0.124332471313E+03    0.13216E+00   -0.12545E+00  4528   0.158E+01    0.164E+00
DAV:   3    -0.124332349779E+03    0.12153E-03   -0.29331E-01  4608   0.512E+00    0.352E+00
DAV:   4    -0.124328074022E+03    0.42758E-02   -0.16699E-01  4096   0.419E+00    0.169E+00
DAV:   5    -0.124326351188E+03    0.17228E-02   -0.10114E-01  4352   0.318E+00    0.804E-01
DAV:   6    -0.124324714827E+03    0.16364E-02   -0.10799E-02  4864   0.101E+00    0.191E-01
DAV:   7    -0.124324691647E+03    0.23180E-04   -0.36676E-04  4976   0.143E-01    0.144E-01
DAV:   8    -0.124324691867E+03   -0.22004E-06   -0.35372E-05  4368   0.383E-02    0.155E-01
DAV:   9    -0.124324688647E+03    0.32203E-05   -0.86080E-06  4400   0.272E-02    0.174E-01
DAV:  10    -0.124324677670E+03    0.10977E-04   -0.17017E-05  4096   0.501E-02    0.668E-02
DAV:  11    -0.124324671796E+03    0.58735E-05   -0.89510E-06  4640   0.282E-02    0.665E-02
DAV:  12    -0.124324671283E+03    0.51341E-06   -0.11300E-06  2176   0.110E-02
   1 F= -.12432467E+03 E0= -.12432455E+03  d E =-.240102E-03

N, as DFT relaxed it:
P42/mnm; a 3.963, b 3.963, c 5.140, α 90.0, β 90.0, γ 90.0
N 4f 0.902 0.902 0.000
N–N contacts of 1.10 Å.

The relaxation of N on the coarser k-mesh, printed by the script:
step  energy/eV  volume/Å³  force/(eV/Å)  pressure/GPa  cycles
   1  -36.09055     89.163        0.7985          0.74       8
   2   -36.0929     87.388        0.8177         0.817       9
   3  -36.09998     82.655        0.3877         0.419       8
   4  -36.10111     82.069        0.0048        -0.115       8
   5  -36.10132     81.142        0.0217        -0.126       8
   6  -36.10168     80.093        0.0029        -0.033       7
   7  -36.10164     80.718        0.0047        -0.097       9

VASP's OSZICAR for N, on the final 8×8×7 k-mesh:
       N       E                     dE             d eps       ncg     rms          rms(c)
DAV:   1    -0.361053631932E+02   -0.36105E+02   -0.62533E-01  2880   0.129E+01    0.654E-01
DAV:   2    -0.361016075842E+02    0.37556E-02   -0.13183E-02  3856   0.107E+00    0.344E-01
DAV:   3    -0.361016013584E+02    0.62258E-05   -0.34395E-03  4232   0.624E-01    0.723E-02
DAV:   4    -0.361016443122E+02   -0.42954E-04   -0.12937E-04  4576   0.113E-01    0.242E-02
DAV:   5    -0.361016557763E+02   -0.11464E-04   -0.96922E-06  3792   0.270E-02    0.373E-03
DAV:   6    -0.361016569984E+02   -0.12221E-05   -0.75123E-07  3240   0.107E-02    0.120E-03
DAV:   7    -0.361016577201E+02   -0.72174E-06   -0.36363E-07  3216   0.700E-03
   1 F= -.36101658E+02 E0= -.36101658E+02  d E =-.258984E-11

Further known sources of error: the mesh of k-points or wave vectors.
